# A search for the full decomposition for F1-2: Sr6Ti3Ge2RuO18

Its self-consistent runs, the preliminary ones and those for corrections included. Energies and band edges depend on the cutoff and k-points, and different programs and functionals share no zero
| Program | Functional | Cutoff (eV) | Cell | Å³/atom | k-points | Energy (eV) | Pressure (GPa) | Largest force (eV/Å) |
| --- | --- | --- | --- | --- | --- | --- | --- | --- |
| VASP | r2scan+rvv10 (spin) | 500 | Sr2Ge1Ti1O6 | 11.342 | 8 | −132.63279 |  | 0.0613 |
| VASP | r2scan+rvv10 | 600 | Sr2Ge1Ti1O6 | 11.366 | 4 | −132.63808 | 0.004 | 0.0018 |
| VASP | r2scan+rvv10 | 600 | Sr2Ge1Ti1O6 | 11.366 | 16 | −132.65443 | −0.019 | 0.0035 |
| VASP | r2scan+rvv10 (spin) | 500 | O24Ru4Sr8Ti4 | 11.975 | 6 | −567.20354 |  | 0.0271 |
| VASP | r2scan+rvv10 (spin) | 600 | O24Ru4Sr8Ti4 | 11.902 | 6 | −567.34636 | −0.055 | 0.0032 |
| VASP | r2scan+rvv10 | 500 | O24Ru4Sr8Ti4 | 11.902 | 9 | −565.90505 |  | 0.0845 |
| VASP | r2scan+rvv10 (spin) | 500 | O24Ru4Sr8Ti4 | 11.902 | 9 | −567.34692 |  | 0.0762 |
| VASP | r2scan+rvv10 (spin) | 500 | O24Ru4Sr8Ti4 | 11.902 | 15 | −566.83254 |  | 0.4038 |
| VASP | r2scan+rvv10 (spin) | 500 | O24Ru4Sr8Ti4 | 11.902 | 9 | −566.64911 |  | 0.1723 |
| VASP | r2scan+rvv10 (spin) | 600 | O24Ru4Sr8Ti4 | 11.900 | 10 | −566.96105 | −0.019 | 0.0050 |
| VASP | r2scan+rvv10 (spin) | 600 | O24Ru4Sr8Ti4 | 11.902 | 20 | −567.44341 | −0.068 | 0.0203 |
| VASP | r2scan+rvv10 (spin) | 600 | O24Ru4Sr8Ti4 | 11.900 | 33 | −566.98760 | 0.004 | 0.1776 |
| VASP | r2scan+rvv10 (spin) | 600 | O24Ru4Sr8Ti4 | 11.901 | 33 | −567.00287 | −0.004 | 0.0032 |
| VASP | r2scan+rvv10 (spin) | 500 | Sr8Ge4 | 33.486 | 6 | −218.10864 |  | 0.0395 |
| VASP | r2scan+rvv10 | 600 | Sr8Ge4 | 33.112 | 6 | −218.11987 | −0.012 | 0.0045 |
| VASP | r2scan+rvv10 | 600 | Sr8Ge4 | 33.112 | 18 | −218.18516 | 0.043 | 0.0108 |
| VASP | r2scan+rvv10 (spin) | 500 | Ti10Ge6 | 16.048 | 9 | −241.96565 |  | 0.0800 |
| VASP | r2scan+rvv10 | 600 | Ti10Ge6 | 15.895 | 9 | −242.15638 | −0.026 | 0.0004 |
| VASP | r2scan+rvv10 (spin) | 500 | Ti10Ge6 | 15.895 | 20 | −241.96829 |  | 0.0521 |
| VASP | r2scan+rvv10 | 500 | Ti10Ge6 | 15.895 | 20 | −241.96063 |  | 0.0532 |
| VASP | r2scan+rvv10 (spin) | 600 | Ti10Ge6 | 15.895 | 30 | −242.15535 | −0.069 | 0.0498 |
| VASP | r2scan+rvv10 (spin) | 600 | Ti10Ge6 | 15.895 | 30 | −242.15535 | −0.070 | 0.0494 |
| VASP | r2scan+rvv10 (spin) | 500 | Ti3Ru2 | 15.036 | 14 | −97.72616 |  | 0.1824 |
| VASP | r2scan+rvv10 | 600 | Ti3Ru2 | 14.739 | 18 | −97.86285 | 0.009 | 0.0035 |
| VASP | r2scan+rvv10 (spin) | 500 | Ti3Ru2 | 14.739 | 45 | −97.79011 |  | 0.1571 |
| VASP | r2scan+rvv10 | 500 | Ti3Ru2 | 14.739 | 45 | −97.79011 |  | 0.1557 |
| VASP | r2scan+rvv10 | 600 | Ti3Ru2 | 14.739 | 72 | −97.85319 | −0.285 | 0.1682 |
